# The filling of voids for S1: Se4Si3Cl4

Its self-consistent runs, the preliminary ones and those for corrections included. Energies and band edges depend on the cutoff and k-points, and different programs and functionals share no zero
| Program | Functional | Cutoff (eV) | Cell | Å³/atom | k-points | Energy (eV) | Pressure (GPa) | Largest force (eV/Å) |
| --- | --- | --- | --- | --- | --- | --- | --- | --- |
| VASP | r2scan+rvv10 (spin) | 500 | Si6Se8Cl8 | 27.720 | 7 | −232.15587 |  | 0.0471 |
| VASP | r2scan+rvv10 | 600 | Si6Se8Cl8 | 27.634 | 4 | −232.15637 | −0.000 | 0.0120 |
| VASP | r2scan+rvv10 (spin) | 500 | Si6Se8Cl8H1 | 25.881 | 7 | −233.26033 |  | 0.6145 |
| VASP | r2scan+rvv10 | 600 | Si6Se8Cl8H1 | 26.963 | 10 | −233.67956 | 0.009 | 0.0304 |
| VASP | r2scan+rvv10 (spin) | 500 | Si6Se8Cl8H1 | 26.082 | 7 | −233.21508 |  | 0.6184 |
| VASP | r2scan+rvv10 (spin) | 600 | Si6Se8Cl8H1 | 27.011 | 10 | −233.66431 | −0.017 | 0.0337 |
| VASP | r2scan+rvv10 (spin) | 600 | Si6Se8Cl8H1 | 27.009 | 10 | −233.66434 | −0.016 | 0.0322 |
| VASP | r2scan+rvv10 (spin) | 500 | Si6Se8Cl8H1 | 26.963 | 6 | −233.66848 |  | 0.1735 |
| VASP | r2scan+rvv10 (spin) | 600 | Si6Se8Cl8H1 | 27.132 | 19 | −233.82546 | 0.001 | 0.0098 |
| VASP | r2scan+rvv10 | 500 | Si6Se8Cl8H1 | 27.132 | 10 | −233.61025 |  | 0.1784 |
| VASP | r2scan+rvv10 (spin) | 500 | Si6Se8Cl8H1 | 27.132 | 10 | −233.80357 |  | 0.0171 |
| VASP | r2scan+rvv10 (spin) | 600 | Si6Se8Cl8H1 | 27.141 | 19 | −233.82554 | −0.011 | 0.0080 |
| VASP | r2scan+rvv10 | 600 | Si6Se8Cl8H1 | 26.980 | 10 | −233.68052 | 0.000 | 0.0130 |
| VASP | r2scan+rvv10 | 600 | Si6Se8Cl8H1 | 26.972 | 19 | −233.68292 | −0.003 | 0.0037 |
| VASP | r2scan+rvv10 | 600 | Si6Se8Cl8H1 | 26.914 | 42 | −233.67047 | 0.010 | 0.0102 |
| VASP | r2scan+rvv10 (spin) | 500 | H2 | 11.780 | 30 | −6.81535 |  | 0.0908 |
| VASP | r2scan+rvv10 | 600 | H2 | 12.342 | 18 | −6.82594 | −0.005 | 0.0026 |
| VASP | r2scan+rvv10 | 600 | H2 | 92.853 | 18 | −6.81724 | 0.263 | 0.1970 |
| VASP | r2scan+rvv10 | 600 | H2 | 10.020 | 6 | −6.82759 | 0.105 | 0.0569 |
| VASP | r2scan+rvv10 | 600 | H2 | 62.353 | 22 | −6.81759 | 0.245 | 0.1368 |
| VASP | r2scan+rvv10 | 600 | H2 | 10.009 | 6 | −6.82735 | −0.020 | 0.0060 |
| VASP | r2scan+rvv10 (spin) | 500 | Si4Cl16 | 35.023 | 6 | −155.75667 |  | 0.0757 |
| VASP | r2scan+rvv10 | 600 | Si4Cl16 | 27.500 | 4 | −156.29108 | −0.043 | 0.0115 |
| VASP | r2scan+rvv10 | 600 | Si4Cl16 | 27.277 | 5 | −156.29468 | 0.009 | 0.0015 |
| VASP | r2scan+rvv10 | 600 | Si4Cl16 | 27.277 | 15 | −156.29579 | 0.082 | 0.0023 |
| VASP | r2scan+rvv10 (spin) | 500 | Si4Se8 | 28.550 | 8 | −154.07810 |  | 0.0555 |
| VASP | r2scan+rvv10 | 600 | Si4Se8 | 26.766 | 6 | −154.13679 | 0.024 | 0.0062 |
| VASP | r2scan+rvv10 | 600 | Si4Se8 | 26.777 | 6 | −154.13682 | −0.002 | 0.0020 |
| VASP | r2scan+rvv10 | 600 | Si4Se8 | 26.777 | 24 | −154.15522 | 0.006 | 0.0140 |
| VASP | r2scan+rvv10 (spin) | 500 | Si2Se4 | 31.674 | 8 | −76.92326 |  | 0.0597 |
| VASP | r2scan+rvv10 | 600 | Si2Se4 | 28.003 | 8 | −76.99636 | 0.027 | 0.0018 |
| VASP | r2scan+rvv10 | 600 | Si2Se4 | 28.027 | 8 | −76.99661 | 0.007 | 0.0023 |
| VASP | r2scan+rvv10 | 600 | Si2Se4 | 28.027 | 27 | −76.99295 | 0.039 | 0.0080 |
| VASP | r2scan+rvv10 (spin) | 600 | Si6Se8Cl8H1 | 27.141 | 19 | −233.82553 | 0.039 | 0.0082 |
